# Optical properties: In3Ag3N4O16, polymorph S5

The nominal charges in In3Ag3N4O16 are In +3, Ag +1, N +5 and O -2.

Optical properties of In3Ag3N4O16 in polymorph S5
Structure: S5 (P1), 52 atoms
Method: independent electrons in r²SCAN+rVV10, shifted by 1.22 eV to HSE06's gap
Left out: excitons, local fields (not in the ±; a field response has them), transitions that need a phonon, spin–orbit coupling in the spectrum, bands over 26 eV up
Not converged: absorption just above the edge, and so its onset and a film's efficiency


VASP, diagonal of the static dielectric tensor before the shift (principal values and birefringence use the whole tensor)
     E(ev)        X           Y           Z
    0.000000    3.626576    3.535436    3.748631

VASP, HSE06's levels at the band edges (eV)
 k-point     1 :       0.0000    0.0000    0.0000
  band No.  band energies     occupation
    211       1.6424      2.00000
    212       1.8365      2.00000
    213       4.9566      0.00000
    214       5.7970      0.00000

Direct transitions in r²SCAN+rVV10, with oscillator strengths f along x, y, z
lowest: 1.904 eV at Γ, (Ag d 49% and O p 47%) → (In s 51%, O s 23% and O p 11%), f = 0.0109, 0.0872, 0.0026

First and highest prominent peaks of the mean ε₂ below 13 eV
5.54 eV: 2.19, Ag d → O p 23% and Ag d → N p 17%
7.00 eV: 3.80, O p → O p 32% and O p → N p 24%
9.84 eV: 2.29, O p → O p 19% and O p → In s 12%

Highest prominent peak of the loss function below 25 eV
7.8 eV: 0.33
at the end of that range it is higher, 1.10, so that peak isn't the main loss
the last 2 eV aren't reliable (no local fields, and the bands are running out)

Colour of daylight after 10 µm (CIELAB)
after the shift: L* 100, a* 0, b* 0
with no shift: L* 45, a* 80, b* 76

Values (± is the change between k-meshes, and at least the last digit)
Gap in r²SCAN+rVV10 (eV): 1.90
Gap in HSE06 (eV): 3.12 ± 0.01
Least direct gap after the shift (eV): 3.12 ± 0.01
Gap in HSE06 with r²SCAN's spin–orbit change (eV): 3.09 ± 0.01
Mean electronic permittivity after the shift: 3.26 ± 0.01
Most that the missing bands could add to it, by the sum rule: 0.77
Mean permittivity with no shift: 3.64
Mean index at 589 nm: 1.855 ± 0.001
Birefringence at 589 nm without local fields: 0.098 ± 0.002
Abbe number: 21 ± 1
Energy at which absorption first reaches 1 per µm (eV): 3.45 ± 0.08
Absorption 0.5 eV above the least direct gap (1/µm): 0.7 ± 0.6
Exciton's radius in the hydrogen model (Å): 3.6 (under the model's least radius, 8; binding: no value)
Ideal solar efficiency of a 500 nm film (%): 1.3 ± 0.3
Solar limit of a perfect absorber with the same gap (%): 3.3 ± 0.1



Wall time and hardware
Rough PBE steps, only to start the orbitals (for the spectrum), in VASP at 600 eV, 52 atoms of S5 (P1), 8 k-points, 260 bands: 508 s on 16 CPU cores (AMD EPYC)
r²SCAN+rVV10, self-consistent (for the spectrum), in VASP at 600 eV, 52 atoms of S5 (P1), 8 k-points, 260 bands: 578 s on 16 CPU cores (AMD EPYC)
r²SCAN+rVV10, dielectric function at the held density (for the spectrum), in VASP at 600 eV, 52 atoms of S5 (P1), 3 k-points, 408 bands: 457 s on 16 CPU cores (AMD EPYC)
r²SCAN+rVV10, dielectric function at the held density (for the spectrum), in VASP at 600 eV, 52 atoms of S5 (P1), 12 k-points, 416 bands: 1397 s on 16 CPU cores (AMD EPYC)
r²SCAN+rVV10, dipoles at single k-points at the held density (for the spectrum), in VASP at 600 eV, 52 atoms of S5 (P1), 2 k-points, 272 bands: 335 s on 16 CPU cores (AMD EPYC)
Rough PBE steps, only to start the orbitals (for HSE06's gap), in VASP at 500 eV, 52 atoms of S5 (P1), 8 k-points, 259 bands: 246 s on 16 CPU cores (AMD EPYC)
r²SCAN, self-consistent (for HSE06's gap), in VASP at 500 eV, 52 atoms of S5 (P1), 8 k-points, 259 bands: 258 s on 16 CPU cores (AMD EPYC)
r²SCAN, continued with the band edges' points (for HSE06's gap), in VASP at 500 eV, 52 atoms of S5 (P1), 8 k-points, 259 bands: 229 s on 16 CPU cores (AMD EPYC)
HSE06, self-consistent from converged r²SCAN orbitals (for HSE06's gap), in VASP at 500 eV, 52 atoms of S5 (P1), 8 k-points, 232 bands: 6578 s on 16 CPU cores (AMD EPYC)
Rough PBE steps, only to start the orbitals (for the error bar of HSE06's gap), in VASP at 500 eV, 52 atoms of S5 (P1), 2 k-points, 260 bands: 91 s on 16 CPU cores (AMD EPYC)
r²SCAN, self-consistent (for the error bar of HSE06's gap), in VASP at 500 eV, 52 atoms of S5 (P1), 2 k-points, 260 bands: 105 s on 16 CPU cores (AMD EPYC)
r²SCAN, continued with the band edges' points (for the error bar of HSE06's gap), in VASP at 500 eV, 52 atoms of S5 (P1), 2 k-points, 260 bands: 107 s on 16 CPU cores (AMD EPYC)
HSE06, self-consistent from converged r²SCAN orbitals (for the error bar of HSE06's gap), in VASP at 500 eV, 52 atoms of S5 (P1), 2 k-points, 232 bands: 742 s on 16 CPU cores (AMD EPYC)
Rough PBE steps, only to start the orbitals (for the spin–orbit change), in VASP at 500 eV, 52 atoms of S5 (P1), 4 k-points, 259 bands: 191 s on 16 CPU cores (AMD EPYC)
r²SCAN, self-consistent (for the spin–orbit change), in VASP at 500 eV, 52 atoms of S5 (P1), 4 k-points, 259 bands: 198 s on 16 CPU cores (AMD EPYC)
r²SCAN, continued with the band edges' points (for the spin–orbit change), in VASP at 500 eV, 52 atoms of S5 (P1), 4 k-points, 259 bands: 184 s on 16 CPU cores (AMD EPYC)
Rough PBE steps, only to start the orbitals of spinors (for the spin–orbit change), in VASP at 500 eV, 52 atoms of S5 (P1), 4 k-points, 518 bands: 886 s on 16 CPU cores (AMD EPYC)
r²SCAN with spin–orbit coupling, self-consistent (for the spin–orbit change), in VASP at 500 eV, 52 atoms of S5 (P1), 4 k-points, 518 bands: 2064 s on 16 CPU cores (AMD EPYC)
r²SCAN with spin–orbit coupling, continued with the band edges' points (for the spin–orbit change), in VASP at 500 eV, 52 atoms of S5 (P1), 4 k-points, 518 bands: 996 s on 16 CPU cores (AMD EPYC)

Further known sources of error: the limited number of empty bands.
